# The removal of an element for S4: NaZn2AsSe

Its self-consistent runs, the preliminary ones and those for corrections included. Energies and band edges depend on the cutoff and k-points, and different programs and functionals share no zero
| Program | Functional | Cutoff (eV) | Cell | Å³/atom | k-points | Energy (eV) | Pressure (GPa) | Largest force (eV/Å) |
| --- | --- | --- | --- | --- | --- | --- | --- | --- |
| VASP | r2scan+rvv10 (spin) | 500 | Zn4As2Se2 | 22.612 | 7 | −93.03544 |  | 0.0994 |
| VASP | r2scan+rvv10 | 600 | Zn4As2Se2 | 22.074 | 19 | −93.07520 | 0.002 | 0.0003 |
| VASP | r2scan+rvv10 (spin) | 500 | Zn4As2Se2 | 26.328 | 7 | −92.12189 |  | 0.8956 |
| VASP | r2scan+rvv10 (spin) | 600 | Zn4As2Se2 | 21.669 | 12 | −92.89362 | −0.082 | 0.0073 |
| VASP | r2scan+rvv10 (spin) | 600 | Zn4As2Se2 | 21.553 | 12 | −92.89377 | 0.058 | 0.0125 |
| VASP | r2scan+rvv10 | 600 | Zn4As2Se2 | 21.677 | 14 | −92.87952 | −0.069 | 0.0109 |
| VASP | r2scan+rvv10 | 600 | Zn4As2Se2 | 21.675 | 19 | −92.83901 | 0.009 | 0.0048 |
| VASP | r2scan+rvv10 (spin) | 500 | Zn4As2Se2 | 22.074 | 25 | −93.07953 |  | 0.0479 |
| VASP | r2scan+rvv10 | 500 | Zn4As2Se2 | 22.074 | 25 | −93.07953 |  | 0.0470 |
| VASP | r2scan+rvv10 | 600 | Zn4As2Se2 | 22.056 | 36 | −93.08724 | −0.003 | 0.0059 |
| VASP | r2scan+rvv10 (spin) | 500 | Zn4As2Se2 | 21.675 | 25 | −92.83045 |  | 0.0466 |
| VASP | r2scan+rvv10 | 500 | Zn4As2Se2 | 21.675 | 25 | −92.83046 |  | 0.0475 |
| VASP | r2scan+rvv10 | 600 | Zn4As2Se2 | 21.633 | 36 | −92.85361 | 0.016 | 0.0054 |
| VASP | r2scan+rvv10 (spin) | 500 | Zn48As32 | 20.322 | 3 | −881.33145 |  | 0.0959 |
| VASP | r2scan+rvv10 | 600 | Zn48As32 | 19.921 | 3 | −881.49236 | −0.033 | 0.0053 |
| VASP | r2scan+rvv10 | 600 | Zn48As32 | 19.921 | 9 | −881.47389 | 0.191 | 0.0049 |
| VASP | r2scan+rvv10 | 600 | Zn48As32 | 19.921 | 5 | −881.37542 | 0.059 | 0.0059 |
| VASP | r2scan+rvv10 (spin) | 500 | Zn8As16 | 23.190 | 6 | −301.55216 |  | 0.1825 |
| VASP | r2scan+rvv10 | 600 | Zn8As16 | 22.945 | 6 | −301.59423 | −0.024 | 0.0111 |
| VASP | r2scan+rvv10 | 600 | Zn8As16 | 22.945 | 22 | −301.66645 | 0.032 | 0.0265 |
| VASP | r2scan+rvv10 | 600 | Zn8As16 | 22.945 | 17 | −301.66320 | 0.004 | 0.0263 |
| VASP | r2scan+rvv10 (spin) | 500 | Zn1Se1 | 22.706 | 10 | −24.29481 |  | 0.0000 |
| VASP | r2scan+rvv10 | 600 | Zn1Se1 | 22.578 | 8 | −24.25036 | −0.082 | 0.0000 |
| VASP | r2scan+rvv10 | 600 | Zn1Se1 | 22.578 | 22 | −24.31067 | −0.238 | 0.0000 |
| VASP | r2scan+rvv10 (spin) | 500 | Zn4As2Se2 | 23.532 | 9 | −93.94443 |  | 0.2360 |
| VASP | r2scan+rvv10 | 600 | Zn4As2Se2 | 21.635 | 9 | −94.07885 | −0.043 | 0.0103 |
| VASP | r2scan+rvv10 | 600 | Zn4As2Se2 | 21.635 | 40 | −94.09200 | 0.001 | 0.0224 |
| VASP | r2scan+rvv10 (spin) | 500 | Zn4As2Se2 | 21.633 | 7 | −92.88924 |  | 0.0567 |
| VASP | r2scan+rvv10 | 600 | Zn4As2Se2 | 21.651 | 14 | −92.87963 | 0.012 | 0.0089 |
| VASP | r2scan+rvv10 (spin) | 500 | Zn4As2Se2 | 21.635 | 12 | −94.06999 |  | 0.0282 |
| VASP | r2scan+rvv10 | 600 | Zn4As2Se2 | 21.602 | 20 | −94.08866 | −0.001 | 0.0059 |
| VASP | r2scan+rvv10 | 600 | Zn4As2Se2 | 21.602 | 40 | −94.09212 | 0.083 | 0.0127 |
| VASP | r2scan+rvv10 (spin) | 500 | Zn4As2Se2 | 21.602 | 57 | −94.09004 |  | 0.0141 |
| VASP | r2scan+rvv10 | 500 | Zn4As2Se2 | 21.602 | 57 | −94.09004 |  | 0.0142 |
| VASP | r2scan+rvv10 | 600 | Zn4As2Se2 | 21.599 | 86 | −94.09103 | −0.007 | 0.0026 |
| VASP | r2scan+rvv10 | 600 | Zn4As2Se2 | 21.599 | 43 | −94.09147 | 0.052 | 0.0049 |
